# A search for the easiest hydrolysis for F2-14: K8MnZn2Co2Cu2PtF24

Its self-consistent runs, the preliminary ones and those for corrections included. Energies and band edges depend on the program, functional, cutoff and k-points. Identical rows are listed once. VASP's pressures are less well converged than its energies
| Program | Functional | Cutoff (eV) | Cell | Å³/atom | k-points | Energy (eV) | Pressure (GPa) | Largest force (eV/Å) |
| --- | --- | --- | --- | --- | --- | --- | --- | --- |
| VASP | r2scan+rvv10 (spin) | 500 | K1Co1F3 | 13.151 | 10 | −43.27679 |  | 0.0000 |
| VASP | r2scan+rvv10 (spin) | 600 | K1Co1F3 | 12.966 | 10 | −43.31580 | 0.110 | 0.0000 |
| VASP | r2scan+rvv10 | 500 | K1Co1F3 | 12.966 | 19 | −42.18519 |  | 0.0000 |
| VASP | r2scan+rvv10 (spin) | 500 | K1Co1F3 | 12.966 | 19 | −43.28697 |  | 0.0000 |
| VASP | r2scan+rvv10 (spin) | 500 | K2Co2F6 | 12.966 | 11 | −86.41227 |  | 0.0000 |
| VASP | r2scan+rvv10 (spin) | 500 | K2Co2F6 | 12.966 | 24 | −86.58220 |  | 0.0000 |
| VASP | r2scan+rvv10 (spin) | 500 | K2Co2F6 | 12.966 | 24 | −87.21712 |  | 0.0000 |
| VASP | r2scan+rvv10 (spin) | 500 | K1Co1F3 | 12.964 | 24 | −43.54445 |  | 0.0000 |
| VASP | r2scan+rvv10 (spin) | 500 | K1Co1F3 | 12.966 | 14 | −43.29051 |  | 0.0000 |
| VASP | r2scan+rvv10 (spin) | 500 | K1Co1F3 | 12.964 | 24 | −43.33271 |  | 0.0000 |
| VASP | r2scan+rvv10 (spin) | 500 | K1Co1F3 | 12.964 | 23 | −43.28377 |  | 0.0000 |
| VASP | r2scan+rvv10 (spin) | 500 | K1Co1F3 | 12.964 | 23 | −43.34355 |  | 0.0000 |
| VASP | r2scan+rvv10 (spin) | 500 | K2Co2F6 | 12.964 | 13 | −87.30738 |  | 0.0000 |
| VASP | r2scan+rvv10 (spin) | 500 | K2Co2F6 | 12.964 | 13 | −86.59928 |  | 0.0000 |
| VASP | r2scan+rvv10 (spin) | 500 | K2Co2F6 | 12.964 | 13 | −87.53205 |  | 0.0000 |
| VASP | r2scan+rvv10 (spin) | 500 | K2Co2F6 | 12.964 | 13 | −86.62664 |  | 0.0000 |
| VASP | r2scan+rvv10 (spin) | 600 | K2Co2F6 | 12.964 | 28 | −87.57462 | 1.013 | 0.0000 |
| VASP | r2scan+rvv10 (spin) | 500 | K2Co2F6 | 12.964 | 13 | −87.53088 |  | 0.0000 |
| VASP | r2scan+rvv10 (spin) | 500 | K2Co2F6 | 12.964 | 24 | −87.40483 |  | 0.0000 |
| VASP | r2scan+rvv10 (spin) | 500 | K2Co2F6 | 12.964 | 28 | −87.46704 |  | 0.0000 |
| VASP | r2scan+rvv10 (spin) | 500 | K2Cu2F6 | 12.966 | 12 | −78.43372 |  | 0.1520 |
| VASP | r2scan+rvv10 (spin) | 600 | K2Cu2F6 | 12.977 | 12 | −78.40214 | −0.132 | 0.0079 |
| VASP | r2scan+rvv10 (spin) | 600 | K2Cu2F6 | 12.977 | 30 | −78.40343 | −0.019 | 0.0000 |
| VASP | r2scan+rvv10 | 500 | K2Cu2F6 | 12.977 | 18 | −77.98947 |  | 0.1957 |
| VASP | r2scan+rvv10 (spin) | 500 | K2Cu2F6 | 12.977 | 18 | −78.43972 |  | 0.0133 |
| VASP | r2scan+rvv10 (spin) | 500 | K2Cu2F6 | 12.977 | 18 | −78.45923 |  | 0.1911 |
| VASP | r2scan+rvv10 (spin) | 500 | K4Cu4F12 | 12.977 | 15 | −157.07018 |  | 0.0465 |
| VASP | r2scan+rvv10 (spin) | 500 | K2Cu2F6 | 12.977 | 21 | −78.44378 |  | 0.0177 |
| VASP | r2scan+rvv10 (spin) | 500 | K4Cu4F12 | 12.977 | 15 | −156.87811 |  | 0.0592 |
| VASP | r2scan+rvv10 (spin) | 600 | K4Cu4F12 | 12.977 | 16 | −156.98775 | −0.359 | 0.0677 |
| VASP | r2scan+rvv10 (spin) | 500 | K4Mn2F12 | 14.195 | 8 | −153.24599 |  | 0.1020 |
| VASP | r2scan+rvv10 (spin) | 600 | K4Mn2F12 | 13.755 | 6 | −153.27746 | 0.090 | 0.0036 |
| VASP | r2scan+rvv10 | 500 | K4Mn2F12 | 13.755 | 8 | −147.13500 |  | 0.0777 |
| VASP | r2scan+rvv10 (spin) | 500 | K4Mn2F12 | 13.755 | 8 | −153.26899 |  | 0.0191 |
| VASP | r2scan+rvv10 (spin) | 500 | K4Mn2F12 | 13.755 | 8 | −153.26845 |  | 0.0199 |
| VASP | r2scan+rvv10 (spin) | 500 | K8Mn4F24 | 13.755 | 10 | −306.55603 |  | 0.0186 |
| VASP | r2scan+rvv10 (spin) | 600 | K4Mn2F12 | 13.755 | 18 | −153.27804 | 0.128 | 0.0040 |
| VASP | r2scan+rvv10 (spin) | 500 | K1Zn1F3 | 13.207 | 10 | −39.43371 |  | 0.0000 |
| VASP | r2scan+rvv10 | 600 | K1Zn1F3 | 13.108 | 8 | −39.42547 | −0.063 | 0.0000 |
| VASP | r2scan+rvv10 | 600 | K1Zn1F3 | 13.108 | 28 | −39.42582 | −0.052 | 0.0000 |
| VASP | r2scan+rvv10 | 600 | O1H2 | 650.000 | 1 | −15.06425 | −0.002 | 0.0013 |
| VASP | r2scan+rvv10 | 600 | O1H2 | 650.000 | 1 | −15.06427 | −0.002 | 0.0012 |
| VASP | r2scan+rvv10 | 600 | F1H1 | 975.000 | 1 | −9.02222 | 0.001 | 0.0003 |
| VASP | r2scan+rvv10 | 600 | F1H1 | 975.000 | 1 | −9.02222 | 0.001 | 0.0004 |
| VASP | r2scan+rvv10 (spin) | 500 | Cu1Pt3 | 14.472 | 21 | −164.24771 |  | 0.0000 |
| VASP | r2scan+rvv10 | 600 | Cu1Pt3 | 14.317 | 30 | −164.24999 | −0.086 | 0.0000 |
| VASP | r2scan+rvv10 (spin) | 500 | Cu1Pt3 | 14.317 | 74 | −164.25405 |  | 0.0000 |
| VASP | r2scan+rvv10 | 500 | Cu1Pt3 | 14.317 | 74 | −164.25406 |  | 0.0000 |
| VASP | r2scan+rvv10 | 600 | Cu1Pt3 | 14.317 | 336 | −164.26111 | 0.138 | 0.0000 |
| VASP | r2scan+rvv10 | 600 | Cu1Pt3 | 14.327 | 336 | −164.26664 | −0.020 | 0.0000 |
| VASP | r2scan+rvv10 (spin) | 500 | Co1Pt1O2 | 10.265 | 16 | −80.97180 |  | 0.0173 |
| VASP | r2scan+rvv10 | 600 | Co1Pt1O2 | 10.140 | 35 | −80.98490 | 0.049 | 0.0037 |
| VASP | r2scan+rvv10 (spin) | 500 | Co1Pt1O2 | 10.140 | 49 | −80.92035 |  | 0.0148 |
| VASP | r2scan+rvv10 | 500 | Co1Pt1O2 | 10.140 | 49 | −80.92032 |  | 0.0162 |
| VASP | r2scan+rvv10 (spin) | 500 | Co1Pt1O2 | 10.140 | 49 | −80.92033 |  | 0.0141 |
| VASP | r2scan+rvv10 (spin) | 500 | Co2Pt2O4 | 10.140 | 67 | −161.84068 |  | 0.0150 |
| VASP | r2scan+rvv10 (spin) | 500 | Co1Pt1O2 | 11.572 | 42 | −79.69190 |  | 1.7665 |
| VASP | r2scan+rvv10 (spin) | 500 | Co1Pt1O2 | 11.572 | 42 | −79.69191 |  | 1.7667 |
| VASP | r2scan+rvv10 (spin) | 500 | Co2Pt2O4 | 11.572 | 64 | −159.90747 |  | 1.2366 |
| VASP | r2scan+rvv10 (spin) | 500 | Co1Pt1O2 | 11.572 | 48 | −79.72161 |  | 1.7852 |
| VASP | r2scan+rvv10 (spin) | 600 | Co2Pt2O4 | 10.155 | 30 | −161.97537 | −0.142 | 0.0229 |
| VASP | r2scan+rvv10 (spin) | 600 | Co2Pt2O4 | 10.156 | 30 | −161.97567 | 0.150 | 0.0057 |
| VASP | r2scan+rvv10 (spin) | 600 | Co1Pt1O2 | 10.756 | 28 | −79.95847 | −0.225 | 0.0080 |
| VASP | r2scan+rvv10 | 600 | Co1Pt1O2 | 10.140 | 319 | −80.99292 | 0.163 | 0.0304 |
| VASP | r2scan+rvv10 (spin) | 600 | Co1Pt1O2 | 10.756 | 256 | −80.01153 | −0.800 | 0.0578 |
| VASP | r2scan+rvv10 (spin) | 500 | K2H2F4 | 13.261 | 12 | −54.07195 |  | 0.0309 |
| VASP | r2scan+rvv10 | 600 | K2H2F4 | 12.901 | 6 | −54.07648 | −0.040 | 0.0011 |
| VASP | r2scan+rvv10 | 600 | K2H2F4 | 12.901 | 27 | −54.07661 | −0.019 | 0.0011 |
| VASP | r2scan+rvv10 (spin) | 500 | K8H20F28 | 12.094 | 6 | −333.19923 |  | 0.2136 |
| VASP | r2scan+rvv10 | 600 | K8H20F28 | 11.445 | 4 | −333.36680 | −0.038 | 0.0166 |
| VASP | r2scan+rvv10 | 600 | K8H20F28 | 11.445 | 14 | −333.36741 | −0.084 | 0.0165 |
| VASP | r2scan+rvv10 (spin) | 500 | Cu4H4O4F4 | 9.806 | 16 | −111.32398 |  | 0.4104 |
| VASP | r2scan+rvv10 (spin) | 600 | Cu4H4O4F4 | 9.600 | 11 | −111.40511 | −0.046 | 0.0205 |
| VASP | r2scan+rvv10 | 500 | Cu4H4O4F4 | 9.600 | 15 | −109.88448 |  | 0.5480 |
| VASP | r2scan+rvv10 (spin) | 500 | Cu4H4O4F4 | 9.600 | 15 | −111.42908 |  | 0.0509 |
| VASP | r2scan+rvv10 (spin) | 500 | Cu4H4O4F4 | 9.600 | 15 | −111.43301 |  | 0.0918 |
| VASP | r2scan+rvv10 (spin) | 500 | Cu4H4O4F4 | 9.600 | 15 | −111.41675 |  | 0.1301 |
| VASP | r2scan+rvv10 (spin) | 600 | Cu4H4O4F4 | 9.600 | 50 | −111.40832 | 0.050 | 0.0553 |
| VASP | r2scan+rvv10 (spin) | 500 | Co1H1O2 | 7.571 | 28 | −32.50948 |  | 1.8573 |
| VASP | r2scan+rvv10 (spin) | 600 | Co1H1O2 | 8.553 | 35 | −33.01757 | −0.003 | 0.0066 |
| VASP | r2scan+rvv10 (spin) | 600 | Co1H1O2 | 8.553 | 88 | −33.01748 | −0.021 | 0.0069 |
| VASP | r2scan+rvv10 | 500 | Co1H1O2 | 8.553 | 35 | −33.55993 |  | 1.7648 |
| VASP | r2scan+rvv10 (spin) | 500 | Co1H1O2 | 8.553 | 35 | −32.98248 |  | 0.0087 |
| VASP | r2scan+rvv10 (spin) | 500 | Co2H2O4 | 8.553 | 42 | −66.10674 |  | 0.3560 |
| VASP | r2scan+rvv10 (spin) | 500 | Co2H2O4 | 8.553 | 20 | −65.62819 |  | 0.3554 |
| VASP | r2scan+rvv10 (spin) | 500 | Co2H2O4 | 8.553 | 46 | −66.12524 |  | 0.3607 |
| VASP | r2scan+rvv10 (spin) | 500 | Co4H4O8 | 8.553 | 28 | −132.17976 |  | 0.3060 |
| VASP | r2scan+rvv10 (spin) | 500 | Co4H4O8 | 8.553 | 21 | −132.23043 |  | 0.3725 |
| VASP | r2scan+rvv10 | 600 | Co1H1O2 | 7.530 | 28 | −34.01407 | −0.302 | 0.0111 |
| VASP | r2scan+rvv10 | 600 | Co1H1O2 | 7.530 | 98 | −34.01352 | −0.325 | 0.0111 |
| VASP | r2scan+rvv10 (spin) | 500 | Co1H1O2 | 7.530 | 58 | −32.47988 |  | 2.1724 |
| VASP | r2scan+rvv10 (spin) | 500 | Co2H2O4 | 7.530 | 73 | −67.94159 |  | 0.0125 |
| VASP | r2scan+rvv10 (spin) | 500 | Co1H1O2 | 7.530 | 60 | −32.48065 |  | 2.1289 |
| VASP | r2scan+rvv10 (spin) | 500 | Co2H2O4 | 7.530 | 30 | −67.94277 |  | 0.0141 |
| VASP | r2scan+rvv10 (spin) | 500 | Co2H2O4 | 7.530 | 78 | −67.94186 |  | 0.0147 |
| VASP | r2scan+rvv10 (spin) | 600 | Co1H1O2 | 8.552 | 35 | −33.01743 | −0.003 | 0.0081 |
| VASP | r2scan+rvv10 (spin) | 600 | Co1H1O2 | 8.552 | 72 | −33.01735 | −0.019 | 0.0084 |
| VASP | r2scan+rvv10 (spin) | 500 | K2Cu2F6 | 12.919 | 12 | −78.43116 |  | 0.1757 |
| VASP | r2scan+rvv10 (spin) | 600 | K2Cu2F6 | 12.954 | 12 | −78.40116 | −0.073 | 0.0184 |
| VASP | r2scan+rvv10 (spin) | 600 | K2Cu2F6 | 12.954 | 33 | −78.40065 | 0.087 | 0.0214 |
| VASP | r2scan+rvv10 | 500 | K2Cu2F6 | 12.954 | 15 | −77.98191 |  | 0.2323 |
| VASP | r2scan+rvv10 (spin) | 500 | K2Cu2F6 | 12.954 | 15 | −78.43972 |  | 0.0066 |
| VASP | r2scan+rvv10 (spin) | 500 | K2Cu2F6 | 12.954 | 15 | −78.41065 |  | 0.0853 |
| VASP | r2scan+rvv10 (spin) | 500 | K4Cu4F12 | 12.954 | 9 | −157.06670 |  | 0.0416 |
| VASP | r2scan+rvv10 (spin) | 500 | K4Cu4F12 | 12.954 | 9 | −156.96076 |  | 0.1629 |
| VASP | r2scan+rvv10 (spin) | 500 | K4Cu4F12 | 12.954 | 11 | −156.99395 |  | 0.1782 |
| VASP | r2scan+rvv10 (spin) | 500 | K2Cu2F6 | 12.954 | 16 | −78.43826 |  | 0.0027 |
| VASP | r2scan+rvv10 (spin) | 600 | K4Cu4F12 | 12.954 | 16 | −156.98370 | −0.227 | 0.0655 |
| VASP | r2scan+rvv10 (spin) | 500 | K8H16F24 | 12.504 | 6 | −294.18712 |  | 0.2190 |
| VASP | r2scan+rvv10 | 600 | K8H16F24 | 11.799 | 5 | −294.33351 | −0.008 | 0.0212 |
| VASP | r2scan+rvv10 | 600 | K8H16F24 | 11.799 | 12 | −294.33495 | −0.036 | 0.0233 |
| VASP | r2scan+rvv10 (spin) | 500 | K2H6F8 | 11.567 | 8 | −92.99301 |  | 0.1295 |
| VASP | r2scan+rvv10 | 600 | K2H6F8 | 11.042 | 6 | −93.03014 | 0.069 | 0.0012 |
| VASP | r2scan+rvv10 | 600 | K2H6F8 | 11.042 | 19 | −93.03057 | −0.066 | 0.0008 |
| VASP | r2scan+rvv10 (spin) | 500 | K4Mn2F10 | 14.876 | 12 | −141.77386 |  | 0.0979 |
| VASP | r2scan+rvv10 (spin) | 600 | K4Mn2F10 | 14.548 | 7 | −141.81385 | 0.056 | 0.0254 |
| VASP | r2scan+rvv10 (spin) | 500 | K4Mn2F10 | 14.548 | 9 | −141.68841 |  | 0.1569 |
| VASP | r2scan+rvv10 (spin) | 500 | K4Mn2F10 | 14.548 | 9 | −141.80440 |  | 0.0460 |
| VASP | r2scan+rvv10 (spin) | 500 | K8Mn4F20 | 14.548 | 6 | −283.62982 |  | 0.0393 |
| VASP | r2scan+rvv10 (spin) | 500 | K4Mn2F10 | 14.548 | 12 | −141.80721 |  | 0.0436 |
| VASP | r2scan+rvv10 (spin) | 500 | K8Mn4F20 | 14.548 | 6 | −283.63414 |  | 0.0527 |
| VASP | r2scan+rvv10 (spin) | 600 | K4Mn2F10 | 14.548 | 36 | −141.81365 | 0.094 | 0.0273 |
| VASP | r2scan+rvv10 (spin) | 500 | K2Zn2F6 | 13.217 | 13 | −78.87913 |  | 0.0115 |
| VASP | r2scan+rvv10 | 600 | K2Zn2F6 | 13.086 | 8 | −78.85438 | 0.080 | 0.0015 |
| VASP | r2scan+rvv10 | 600 | K2Zn2F6 | 13.086 | 33 | −78.85468 | 0.075 | 0.0014 |
